# A search for the first reaction for F3-1: Ru5W3O20

Its self-consistent runs, the preliminary ones and those for corrections included. Energies and band edges depend on the cutoff and k-points, and different programs and functionals share no zero
| Program | Functional | Cutoff (eV) | Cell | Å³/atom | k-points | Energy (eV) | Pressure (GPa) | Largest force (eV/Å) |
| --- | --- | --- | --- | --- | --- | --- | --- | --- |
| VASP | r2scan+rvv10 (spin) | 500 | Ru4O10 | 10.544 | 13 | −171.80389 |  | 0.5710 |
| VASP | r2scan+rvv10 | 600 | Ru4O10 | 10.347 | 18 | −171.86504 | 0.039 | 0.0217 |
| VASP | r2scan+rvv10 (spin) | 500 | Ru4O10 | 10.347 | 31 | −171.81022 |  | 0.0680 |
| VASP | r2scan+rvv10 | 500 | Ru4O10 | 10.347 | 31 | −171.80957 |  | 0.0681 |
| VASP | r2scan+rvv10 (spin) | 500 | Ru4O10 | 10.347 | 31 | −172.20051 |  | 0.1795 |
| VASP | r2scan+rvv10 (spin) | 500 | Ru4O10 | 10.347 | 31 | −171.80950 |  | 0.0686 |
| VASP | r2scan+rvv10 (spin) | 500 | Ru4O10 | 10.347 | 31 | −171.90402 |  | 0.4392 |
| VASP | r2scan+rvv10 (spin) | 500 | Ru8O20 | 10.347 | 18 | −343.92293 |  | 0.3123 |
| VASP | r2scan+rvv10 (spin) | 600 | Ru4O10 | 10.450 | 18 | −172.28283 | 0.110 | 0.0060 |
| VASP | r2scan+rvv10 (spin) | 600 | Ru4O10 | 10.450 | 104 | −172.28425 | 0.040 | 0.0164 |
| VASP | r2scan+rvv10 (spin) | 500 | Ru2O4 | 10.396 | 15 | −80.16348 |  | 0.1386 |
| VASP | r2scan+rvv10 | 600 | Ru2O4 | 10.327 | 24 | −80.19025 | −0.016 | 0.0177 |
| VASP | r2scan+rvv10 (spin) | 500 | Ru2O4 | 10.327 | 33 | −80.16431 |  | 0.0301 |
| VASP | r2scan+rvv10 | 500 | Ru2O4 | 10.327 | 33 | −80.16432 |  | 0.0307 |
| VASP | r2scan+rvv10 (spin) | 500 | Ru2O4 | 10.327 | 33 | −80.23112 |  | 0.1119 |
| VASP | r2scan+rvv10 (spin) | 500 | Ru4O8 | 10.327 | 18 | −160.34612 |  | 0.3556 |
| VASP | r2scan+rvv10 (spin) | 500 | Ru4O8 | 10.327 | 32 | −160.32042 |  | 0.1980 |
| VASP | r2scan+rvv10 (spin) | 500 | Ru4O8 | 10.327 | 17 | −160.34830 |  | 0.3839 |
| VASP | r2scan+rvv10 (spin) | 600 | Ru4O8 | 10.333 | 13 | −160.41010 | 0.024 | 0.0029 |
| VASP | r2scan+rvv10 (spin) | 600 | Ru4O8 | 10.324 | 13 | −160.40806 | −0.024 | 0.0008 |
| VASP | r2scan+rvv10 (spin) | 600 | Ru2O4 | 10.422 | 24 | −80.24957 | 0.023 | 0.0257 |
| VASP | r2scan+rvv10 (spin) | 600 | Ru2O4 | 10.422 | 84 | −80.25477 | −0.007 | 0.0274 |
| VASP | r2scan+rvv10 (spin) | 500 | W8O24 | 13.453 | 10 | −637.95511 |  | 0.4422 |
| VASP | r2scan+rvv10 | 600 | W8O24 | 12.763 | 6 | −638.16627 | −0.045 | 0.0142 |
| VASP | r2scan+rvv10 | 600 | W8O24 | 12.763 | 26 | −638.22360 | −0.052 | 0.0675 |
| VASP | r2scan+rvv10 | 600 | O1H2 | 650.000 | 1 | −15.06425 | −0.002 | 0.0013 |
| VASP | r2scan+rvv10 | 600 | O1H2 | 650.000 | 1 | −15.06426 | −0.002 | 0.0012 |
| VASP | r2scan+rvv10 (spin) | 500 | H24O12 | 7.553 | 6 | −189.25167 |  | 0.1471 |
| VASP | r2scan+rvv10 | 600 | H24O12 | 7.623 | 6 | −189.36414 | 0.038 | 0.0126 |
| VASP | r2scan+rvv10 | 600 | H24O12 | 7.623 | 16 | −189.36403 | −0.232 | 0.0126 |
| VASP | r2scan+rvv10 (spin) | 500 | H24O12 | 7.799 | 6 | −189.14530 |  | 0.1302 |
| VASP | r2scan+rvv10 | 600 | H24O12 | 7.701 | 6 | −189.29032 | 0.011 | 0.0062 |
| VASP | r2scan+rvv10 | 600 | H24O12 | 7.701 | 18 | −189.29003 | −0.193 | 0.0065 |
| VASP | r2scan+rvv10 (spin) | 500 | H8O4 | 6.227 | 12 | −63.04217 |  | 0.1829 |
| VASP | r2scan+rvv10 | 600 | H8O4 | 6.065 | 12 | −63.09342 | 0.128 | 0.0228 |
| VASP | r2scan+rvv10 | 600 | H8O4 | 6.065 | 40 | −63.09315 | −0.150 | 0.0230 |
